# A search for hops corrected by DFT for F1-1: Si4SnPbO12

Its self-consistent runs
| Program | Functional | Cutoff (eV) | Cell | Å³/atom | k-points | Energy (eV) | Pressure (GPa) | Largest force (eV/Å) |
| --- | --- | --- | --- | --- | --- | --- | --- | --- |
| VASP | r2scan+rvv10 (charge +2) | 600 | Pb4Sn4Si16O47 | 9.480 | 1 | −918.27175 | −4.880 | 2.6978 |
| VASP | r2scan+rvv10 (charge +2) | 600 | Pb4Sn4Si16O47 | 9.480 | 1 | −919.02202 | −4.959 | 1.7172 |
| VASP | r2scan+rvv10 (charge +2) | 600 | Pb4Sn4Si16O47 | 9.480 | 1 | −919.49509 | −5.373 | 1.3119 |
| VASP | r2scan+rvv10 (charge +2) | 600 | Pb4Sn4Si16O47 | 9.480 | 1 | −919.50621 | −5.611 | 0.9379 |
| VASP | r2scan+rvv10 (charge +2) | 600 | Pb4Sn4Si16O47 | 9.480 | 1 | −919.54458 | −5.493 | 0.1837 |
| VASP | r2scan+rvv10 (charge +2) | 600 | Pb4Sn4Si16O47 | 9.480 | 1 | −919.05427 | −4.428 | 0.8743 |
| VASP | r2scan+rvv10 (charge +2) | 600 | Pb4Sn4Si16O47 | 9.480 | 1 | −919.04472 | −5.160 | 1.1264 |
| VASP | r2scan+rvv10 (charge +2) | 600 | Pb4Sn4Si16O47 | 9.480 | 1 | −919.17251 | −5.085 | 0.1321 |
| VASP | r2scan+rvv10 (charge +2) | 600 | Pb4Sn4Si16O47 | 9.480 | 1 | −916.50208 | −4.789 | 0.6954 |
| VASP | r2scan+rvv10 (charge +2) | 600 | Pb4Sn4Si16O47 | 9.480 | 1 | −916.54699 | −5.758 | 0.7397 |
| VASP | r2scan+rvv10 (charge +2) | 600 | Pb4Sn4Si16O47 | 9.480 | 1 | −916.56864 | −5.471 | 0.5541 |
| VASP | r2scan+rvv10 (charge +2) | 600 | Pb4Sn4Si16O47 | 9.480 | 1 | −916.58581 | −5.183 | 0.5329 |
| VASP | r2scan+rvv10 (charge +2) | 600 | Pb4Sn4Si16O47 | 9.480 | 1 | −916.63495 | −5.477 | 0.0320 |
| VASP | r2scan+rvv10 (charge +2) | 600 | Pb4Sn4Si16O47 | 9.480 | 1 | −916.69807 | −5.476 | 0.7037 |
| VASP | r2scan+rvv10 (charge +2) | 600 | Pb4Sn4Si16O47 | 9.480 | 1 | −916.78205 | −4.615 | 1.1478 |
| VASP | r2scan+rvv10 (charge +2) | 600 | Pb4Sn4Si16O47 | 9.480 | 1 | −917.00920 | −5.537 | 0.5136 |
| VASP | r2scan+rvv10 (charge +2) | 600 | Pb4Sn4Si16O47 | 9.480 | 1 | −917.07626 | −5.472 | 0.0406 |
| VASP | r2scan+rvv10 (charge +2) | 600 | Pb4Sn4Si16O47 | 9.480 | 1 | −917.12198 | −5.471 | 0.6381 |
